# Permittivity and Born charges: RbXeF3, polymorph S11

The nominal charges in RbXeF3 are Rb +1, Xe +2 and F -1.

Settings, polymorph S11 of RbXeF3
Our DFT code, 500 eV, 0 K, no spin or spin–orbit coupling; structure and forces: r²SCAN+rVV10; field response: r²SCAN
error bars cover: the field's k-mesh and the tests of the frequencies, but not the field's cutoff; never the functional's error or temperature
not calculated: relaxation of the cell's shape, conduction, anharmonicity

Permittivity, polymorph S11 of RbXeF3
gap in this run: 2.33 eV
ε∞ principal values, at zero frequency and with local fields: 2.115  2.190  2.839
ε∞ mean: 2.38 ± 0.01 (field response in HSE06: 2.30, unsettled on its k-mesh)
static principal values: 3.92  4.37  5.70
static mean: 4.66 ± 0.01 (field response in HSE06: 4.60, unsettled on its k-mesh)

Mean Born charges (e)
element  Z*     assumed for the formula
F        -1.11  -1
Rb       +1.24  +1
Xe       +2.08  +2

Modes that add most to the mean static permittivity
cm⁻¹   symmetry  adds  kinetic energy; motion
180.1  Au        0.63  F 76%, Rb 22%
173.3  Au        0.58  F 83%, Rb 17%
470.9  Au        0.38  F 77%, Xe 23%; stretches Xe–F out of phase
all 12 real polar modes: 2.28
highest polar frequencies, which may be of different modes: 491 cm⁻¹ transverse, 562 longitudinal

Wall time and hardware
Our DFT code, r²SCAN, ε∞ and the Born charges: 10 atoms (P-1 at rest), 5×4×2 k-points, 500 eV, 14 s on 16 CPU threads (Intel(R) Xeon(R) Processor @ 2.30GHz)
Our DFT code, HSE06, ε∞ and the Born charges: 10 atoms (P-1 at rest), 4×3×2 k-points, 500 eV, 5.6 min on 16 CPU threads (Intel(R) Xeon(R) Processor @ 2.30GHz)
